# HSE06 under pressure for F1-1: Mg2SbP3O12

Its self-consistent runs, the preliminary ones and those for corrections included. Energies and band edges depend on the cutoff and k-points, and different programs and functionals share no zero. A gap that is reported also takes in k-points off these meshes
| Program | Functional | Cutoff (eV) | Cell | Å³/atom | k-points | Energy (eV) | Band edges on its mesh (eV) | Pressure (GPa) | Largest force (eV/Å) |
| --- | --- | --- | --- | --- | --- | --- | --- | --- | --- |
| Our DFT code | r2scan+rvv10 | 500 | Mg4Sb2P6O24 | 10.974 | 61 | −38914.01320 | 5.6183 8.7852 | 0.317 | 0.0012 |
| Our DFT code | r2scan+rvv10 | 500 | Mg4Sb2P6O24 | 11.084 | 61 | −38914.00064 | 5.4842 8.6047 | −0.563 | 0.0007 |
| Our DFT code | r2scan+rvv10 | 500 | Mg4Sb2P6O24 | 11.084 | 61 | −38914.00214 | 5.4779 8.6294 | −0.451 | 0.0009 |
| Our DFT code | r2scan+rvv10 | 500 | Mg4Sb2P6O24 | 11.084 | 61 | −38913.99003 | 5.4615 8.5884 | −0.968 | 0.0020 |
| Our DFT code | r2scan+rvv10 | 500 | Mg4Sb2P6O24 | 10.974 | 61 | −38913.99792 | 5.6103 8.7565 | −0.031 | 0.0019 |
| Our DFT code | r2scan+rvv10 | 500 | Mg4Sb2P6O24 | 10.974 | 61 | −38913.99728 | 5.6219 8.7736 | 0.213 | 0.0008 |
| Our DFT code | r2scan+rvv10 | 500 | Mg4Sb2P6O24 | 10.974 | 61 | −38913.99246 | 5.6113 8.8080 | 0.582 | 0.0007 |
| Our DFT code | r2scan+rvv10 | 500 | Mg4Sb2P6O24 | 10.756 | 61 | −38913.96102 | 5.9049 9.1134 | 1.976 | 0.0020 |
| Our DFT code | r2scan+rvv10 | 500 | Mg4Sb2P6O24 | 11.195 | 61 | −38913.98877 | 5.3380 8.4721 | −1.139 | 0.0018 |
| Our DFT code | r2scan+rvv10 | 500 | Mg4Sb2P6O24 | 10.756 | 61 | −38913.96109 | 5.9048 9.1136 | 1.975 | 0.0019 |
| Our DFT code | r2scan+rvv10 | 500 | Mg4Sb2P6O24 | 11.195 | 61 | −38913.98877 | 5.3381 8.4718 | −1.141 | 0.0019 |
| Our DFT code | hse06 | 500 | Mg4Sb2P6O24 | 10.974 | 14 | −38845.31775 | 4.7485 9.0511 |  |  |
| Our DFT code | r2scan+rvv10 | 500 | Mg4Sb2P6O24 | 10.756 | 14 | −38913.96106 | 5.9095 9.1136 |  |  |
| Our DFT code | r2scan+rvv10 | 500 | Mg4Sb2P6O24 | 10.974 | 14 | −38914.01312 | 5.6161 8.7852 |  |  |
| Our DFT code | r2scan+rvv10 | 500 | Mg4Sb2P6O24 | 11.195 | 14 | −38913.98876 | 5.3256 8.4717 |  |  |
| Our DFT code | hse06 | 500 | Mg4Sb2P6O24 | 10.756 | 14 | −38845.15293 | 5.0453 9.4212 |  |  |
| Our DFT code | hse06 | 500 | Mg4Sb2P6O24 | 10.974 | 14 | −38845.32163 | 4.7531 9.0918 |  |  |
| Our DFT code | hse06 | 500 | Mg4Sb2P6O24 | 11.195 | 14 | −38845.41653 | 4.4634 8.7775 |  |  |
